# A search for the full decomposition for F1-1: K7Na7Tl7Ag7Hg8O18

Its self-consistent runs, the preliminary ones and those for corrections included. Energies and band edges depend on the cutoff and k-points, and different programs and functionals share no zero
| Program | Functional | Cutoff (eV) | Cell | Å³/atom | k-points | Energy (eV) | Pressure (GPa) | Largest force (eV/Å) |
| --- | --- | --- | --- | --- | --- | --- | --- | --- |
| VASP | r2scan+rvv10 (spin) | 500 | Ag6Hg2 | 18.303 | 9 | −209.60367 |  | 0.0257 |
| VASP | r2scan+rvv10 | 600 | Ag6Hg2 | 17.900 | 12 | −210.14718 | 0.044 | 0.0015 |
| VASP | r2scan+rvv10 (spin) | 500 | Ag6Hg2 | 17.900 | 24 | −209.84891 |  | 0.0394 |
| VASP | r2scan+rvv10 | 500 | Ag6Hg2 | 17.900 | 24 | −209.84891 |  | 0.0335 |
| VASP | r2scan+rvv10 | 600 | Ag6Hg2 | 17.900 | 40 | −209.99710 | 0.099 | 0.0469 |
| VASP | r2scan+rvv10 (spin) | 500 | Tl1Hg15 | 27.606 | 6 | −782.81594 |  | 0.0606 |
| VASP | r2scan+rvv10 | 600 | Tl1Hg15 | 25.848 | 8 | −783.14044 | 0.001 | 0.0150 |
| VASP | r2scan+rvv10 (spin) | 500 | Tl1Hg15 | 25.848 | 10 | −783.08924 |  | 0.0207 |
| VASP | r2scan+rvv10 | 500 | Tl1Hg15 | 25.848 | 10 | −783.08923 |  | 0.0210 |
| VASP | r2scan+rvv10 | 600 | Tl1Hg15 | 25.848 | 21 | −783.16086 | −0.036 | 0.0274 |
| VASP | r2scan+rvv10 (spin) | 500 | K2Hg1O2 | 21.337 | 12 | −82.66192 |  | 0.1277 |
| VASP | r2scan+rvv10 | 600 | K2Hg1O2 | 20.625 | 8 | −82.68436 | 0.037 | 0.0053 |
| VASP | r2scan+rvv10 | 600 | K2Hg1O2 | 20.625 | 30 | −82.68545 | 0.046 | 0.0043 |
| VASP | r2scan+rvv10 (spin) | 500 | Na2Hg1O2 | 15.313 | 12 | −73.00563 |  | 0.1252 |
| VASP | r2scan+rvv10 | 600 | Na2Hg1O2 | 14.838 | 12 | −73.02778 | 0.031 | 0.0040 |
| VASP | r2scan+rvv10 | 600 | Na2Hg1O2 | 14.838 | 30 | −73.02531 | 0.195 | 0.0039 |
| VASP | r2scan+rvv10 (spin) | 500 | K2Tl2O2 | 23.227 | 13 | −139.82937 |  | 0.0550 |
| VASP | r2scan+rvv10 | 600 | K2Tl2O2 | 22.720 | 9 | −139.84174 | 0.015 | 0.0105 |
| VASP | r2scan+rvv10 | 600 | K2Tl2O2 | 22.720 | 50 | −139.83943 | 0.024 | 0.0108 |
| VASP | r2scan+rvv10 (spin) | 500 | Na1Tl1O2 | 13.390 | 16 | −72.49632 |  | 0.0264 |
| VASP | r2scan+rvv10 | 600 | Na1Tl1O2 | 13.206 | 10 | −72.49499 | 0.092 | 0.0036 |
| VASP | r2scan+rvv10 | 600 | Na1Tl1O2 | 13.206 | 48 | −72.49741 | 0.094 | 0.0054 |
| VASP | r2scan+rvv10 (spin) | 500 | K4Hg6 | 34.839 | 9 | −327.35248 |  | 0.0649 |
| VASP | r2scan+rvv10 | 600 | K4Hg6 | 32.993 | 9 | −327.47074 | −0.033 | 0.0144 |
| VASP | r2scan+rvv10 (spin) | 500 | K4Hg6 | 32.993 | 31 | −327.35951 |  | 0.0497 |
| VASP | r2scan+rvv10 | 500 | K4Hg6 | 32.993 | 31 | −327.35951 |  | 0.0495 |
| VASP | r2scan+rvv10 | 600 | K4Hg6 | 32.993 | 41 | −327.42207 | 0.030 | 0.0619 |
| VASP | r2scan+rvv10 (spin) | 500 | K4Hg4 | 36.979 | 10 | −229.26965 |  | 0.0966 |
| VASP | r2scan+rvv10 | 600 | K4Hg4 | 35.267 | 19 | −229.31737 | −0.010 | 0.0043 |
| VASP | r2scan+rvv10 (spin) | 500 | K4Hg4 | 35.267 | 50 | −229.31413 |  | 0.0425 |
| VASP | r2scan+rvv10 | 500 | K4Hg4 | 35.267 | 50 | −229.31413 |  | 0.0425 |
| VASP | r2scan+rvv10 | 600 | K4Hg4 | 35.267 | 91 | −229.35465 | 0.030 | 0.0389 |
| VASP | r2scan+rvv10 (spin) | 500 | K1Na2Hg4 | 27.829 | 6 | −211.21986 |  | 0.1685 |
| VASP | r2scan+rvv10 | 600 | K1Na2Hg4 | 26.578 | 9 | −211.37505 | 0.031 | 0.0069 |
| VASP | r2scan+rvv10 (spin) | 500 | K1Na2Hg4 | 26.578 | 26 | −211.35814 |  | 0.0286 |
| VASP | r2scan+rvv10 | 500 | K1Na2Hg4 | 26.578 | 26 | −211.35814 |  | 0.0294 |
| VASP | r2scan+rvv10 | 600 | K1Na2Hg4 | 26.578 | 36 | −211.38121 | 0.076 | 0.0432 |
| VASP | r2scan+rvv10 (spin) | 500 | K6Na15Tl18 | 30.663 | 2 | −1052.63308 |  | 0.0914 |
| VASP | r2scan+rvv10 | 600 | K6Na15Tl18 | 30.120 | 4 | −1052.01023 | −0.012 | 0.0130 |
| VASP | r2scan+rvv10 | 600 | K6Na15Tl18 | 30.120 | 8 | −1052.31412 | 0.016 | 0.0457 |
| VASP | r2scan+rvv10 (spin) | 500 | K3Hg4 | 36.743 | 9 | −220.89979 |  | 0.1144 |
| VASP | r2scan+rvv10 | 600 | K3Hg4 | 33.849 | 12 | −221.02523 | 0.003 | 0.0049 |
| VASP | r2scan+rvv10 | 600 | K3Hg4 | 33.836 | 12 | −221.02515 | −0.010 | 0.0034 |
| VASP | r2scan+rvv10 (spin) | 500 | K3Hg4 | 33.836 | 32 | −220.90618 |  | 0.0690 |
| VASP | r2scan+rvv10 | 500 | K3Hg4 | 33.836 | 32 | −220.90618 |  | 0.0665 |
| VASP | r2scan+rvv10 | 600 | K3Hg4 | 33.836 | 49 | −220.93234 | 0.040 | 0.1008 |
| VASP | r2scan+rvv10 (spin) | 500 | Na1K1Hg2 | 30.034 | 12 | −109.71838 |  | 0.1759 |
| VASP | r2scan+rvv10 (spin) | 600 | Na1K1Hg2 | 29.357 | 15 | −109.78621 | 0.032 | 0.0032 |
| VASP | r2scan+rvv10 (spin) | 600 | Na1K1Hg2 | 29.370 | 15 | −109.78620 | 0.005 | 0.0089 |
| VASP | r2scan+rvv10 (spin) | 500 | Na1K1Hg2 | 29.357 | 30 | −109.75952 |  | 0.0455 |
| VASP | r2scan+rvv10 | 500 | Na1K1Hg2 | 29.357 | 30 | −109.75952 |  | 0.0481 |
| VASP | r2scan+rvv10 | 600 | Na1K1Hg2 | 29.357 | 105 | −109.76460 | 0.120 | 0.0602 |
| VASP | r2scan+rvv10 (spin) | 500 | K3Na2Hg9 | 29.577 | 6 | −472.63228 |  | 0.1259 |
| VASP | r2scan+rvv10 | 600 | K3Na2Hg9 | 28.348 | 8 | −472.96932 | 0.009 | 0.0076 |
| VASP | r2scan+rvv10 (spin) | 500 | K3Na2Hg9 | 28.348 | 20 | −472.81726 |  | 0.0371 |
| VASP | r2scan+rvv10 | 500 | K3Na2Hg9 | 28.348 | 20 | −472.81726 |  | 0.0349 |
| VASP | r2scan+rvv10 | 600 | K3Na2Hg9 | 28.348 | 30 | −472.88642 | 0.161 | 0.0512 |
| VASP | r2scan+rvv10 (spin) | 500 | K6Na14Ag1Tl18 | 30.200 | 2 | −1067.79792 |  | 0.2058 |
| VASP | r2scan+rvv10 | 600 | K6Na14Ag1Tl18 | 29.730 | 4 | −1067.22303 | 0.013 | 0.0220 |
| VASP | r2scan+rvv10 | 600 | K6Na14Ag1Tl18 | 29.730 | 8 | −1067.52603 | 0.055 | 0.0381 |
| VASP | r2scan+rvv10 (spin) | 500 | K6Hg10 | 33.719 | 6 | −539.93418 |  | 0.0756 |
| VASP | r2scan+rvv10 | 600 | K6Hg10 | 31.989 | 9 | −540.22527 | −0.000 | 0.0064 |
| VASP | r2scan+rvv10 (spin) | 500 | K6Hg10 | 31.989 | 20 | −540.15238 |  | 0.0207 |
| VASP | r2scan+rvv10 | 500 | K6Hg10 | 31.989 | 20 | −540.15238 |  | 0.0190 |
| VASP | r2scan+rvv10 | 600 | K6Hg10 | 31.989 | 28 | −540.25910 | 0.071 | 0.0446 |
| VASP | r2scan+rvv10 (spin) | 500 | K1Na2Hg3 | 28.043 | 9 | −162.16791 |  | 0.1204 |
| VASP | r2scan+rvv10 | 600 | K1Na2Hg3 | 27.581 | 12 | −162.20869 | −0.011 | 0.0036 |
| VASP | r2scan+rvv10 (spin) | 500 | K1Na2Hg3 | 27.581 | 24 | −162.18977 |  | 0.0580 |
| VASP | r2scan+rvv10 | 500 | K1Na2Hg3 | 27.581 | 24 | −162.18977 |  | 0.0722 |
| VASP | r2scan+rvv10 | 600 | K1Na2Hg3 | 27.581 | 40 | −162.21582 | 0.133 | 0.0144 |
| VASP | r2scan+rvv10 (spin) | 500 | K6Na14Tl19 | 30.874 | 2 | −1101.18935 |  | 0.0832 |
| VASP | r2scan+rvv10 | 600 | K6Na14Tl19 | 30.309 | 4 | −1101.08053 | 0.028 | 0.0137 |
| VASP | r2scan+rvv10 | 600 | K6Na14Tl19 | 30.309 | 8 | −1101.15958 | 0.090 | 0.0355 |
| VASP | r2scan+rvv10 (spin) | 500 | Na4Hg4 | 25.000 | 8 | −210.07323 |  | 0.0844 |
| VASP | r2scan+rvv10 | 600 | Na4Hg4 | 23.677 | 12 | −209.81886 | 0.030 | 0.0090 |
| VASP | r2scan+rvv10 | 600 | Na4Hg4 | 24.225 | 16 | −210.01282 | 0.045 | 0.0135 |
| VASP | r2scan+rvv10 | 600 | Na4Hg4 | 23.929 | 12 | −209.91399 | 0.062 | 0.0063 |
| VASP | r2scan+rvv10 | 600 | Na4Hg4 | 23.791 | 14 | −209.97971 | 0.004 | 0.0030 |
| VASP | r2scan+rvv10 (spin) | 500 | Na4Hg4 | 23.791 | 36 | −209.83822 |  | 0.0170 |
| VASP | r2scan+rvv10 | 500 | Na4Hg4 | 23.791 | 36 | −209.83822 |  | 0.0170 |
| VASP | r2scan+rvv10 | 600 | Na4Hg4 | 23.791 | 48 | −209.87773 | 0.215 | 0.0110 |
| VASP | r2scan+rvv10 (spin) | 500 | K6Na4Tl13 | 33.181 | 3 | −749.78519 |  | 0.0891 |
| VASP | r2scan+rvv10 | 600 | K6Na4Tl13 | 32.531 | 4 | −749.95735 | 0.014 | 0.0102 |
| VASP | r2scan+rvv10 | 600 | K6Na4Tl13 | 32.531 | 8 | −750.02786 | 0.011 | 0.0139 |
| VASP | r2scan+rvv10 (spin) | 500 | K6Na14Tl18Hg1 | 30.611 | 2 | −1097.85942 |  | 0.1424 |
| VASP | r2scan+rvv10 | 600 | K6Na14Tl18Hg1 | 29.941 | 2 | −1097.99110 | 0.038 | 0.0077 |
| VASP | r2scan+rvv10 | 600 | K6Na14Tl18Hg1 | 29.941 | 5 | −1097.58641 | 0.029 | 0.0482 |
| VASP | r2scan+rvv10 | 600 | K6Na14Tl18Hg1 | 29.941 | 4 | −1097.52248 | 0.008 | 0.0410 |

Further known sources of error: the mesh of k-points or wave vectors.
